# A pull to the peak of the stress for S2: Mn2NiHgO6

Its self-consistent runs, the preliminary ones and those for corrections included. Energies and band edges depend on the cutoff and k-points, and different programs and functionals share no zero. A gap that is reported also takes in k-points off these meshes
| Program | Functional | Cutoff (eV) | Cell | Å³/atom | k-points | Energy (eV) | Band edges on its mesh (eV) | Pressure (GPa) | Largest force (eV/Å) |
| --- | --- | --- | --- | --- | --- | --- | --- | --- | --- |
| Our DFT code | r2scan+rvv10 (spin) | 500 | Hg4Ni4Mn8O24 | 10.502 | 5 | −123539.48475 | 11.0214 12.6601 | −2.054 | 0.4837 |
| Our DFT code | r2scan+rvv10 (spin) | 500 | Hg4Ni4Mn8O24 | 10.407 | 5 | −123539.57820 | 11.2398 12.8561 | −0.003 | 0.0039 |
| Our DFT code | r2scan+rvv10 (spin) | 500 | Hg4Ni4Mn8O24 | 10.407 | 21 | −123539.57873 | 11.2387 12.8297 | −0.003 | 0.0039 |
| Our DFT code | r2scan+rvv10 (spin) | 500 | Hg4Ni4Mn8O24 | 10.452 | 25 | −123539.54870 | 11.1557 12.7560 | −0.931 | 0.0015 |
| Our DFT code | r2scan+rvv10 (spin) | 500 | Hg4Ni4Mn8O24 | 10.557 | 25 | −123539.50729 | 10.9671 12.5205 | −2.781 | 0.0010 |
| Our DFT code | r2scan+rvv10 (spin) | 500 | Hg4Ni4Mn8O24 | 10.557 | 25 | −123539.51101 | 10.9738 12.5125 | −2.567 | 0.0015 |
| Our DFT code | r2scan+rvv10 (spin) | 500 | Hg4Ni4Mn8O24 | 10.452 | 25 | −123539.53474 | 11.1540 12.7581 | −1.023 | 0.0018 |
| Our DFT code | r2scan+rvv10 (spin) | 500 | Hg4Ni4Mn8O24 | 10.441 | 25 | −123539.54975 | 11.1761 12.7682 | −0.730 | 0.0003 |
| Our DFT code | r2scan+rvv10 (spin) | 500 | Hg4Ni4Mn8O24 | 10.442 | 25 | −123539.54978 | 11.1744 12.7667 | −0.746 | 0.0005 |
| Our DFT code | r2scan+rvv10 (spin) | 500 | Hg4Ni4Mn8O24 | 10.539 | 25 | −123539.12266 | 11.0081 12.5979 | −2.750 | 0.0009 |
| Our DFT code | r2scan+rvv10 (spin) | 500 | Hg4Ni4Mn8O24 | 10.551 | 25 | −123539.12325 | 10.9861 12.5705 | −2.966 | 0.0021 |
| Our DFT code | r2scan+rvv10 (spin) | 500 | Hg4Ni4Mn8O24 | 10.680 | 25 | −123537.80924 | 10.7901 12.2183 | −5.364 | 0.0037 |
| Our DFT code | r2scan+rvv10 (spin) | 500 | Hg4Ni4Mn8O24 | 10.702 | 25 | −123537.81119 | 10.7504 12.1718 | −5.748 | 0.0068 |
| Our DFT code | r2scan+rvv10 (spin) | 500 | Hg4Ni4Mn8O24 | 10.838 | 25 | −123535.77272 | 10.5620 11.7500 | −7.631 | 0.0120 |
| Our DFT code | r2scan+rvv10 (spin) | 500 | Hg4Ni4Mn8O24 | 10.865 | 25 | −123535.77470 | 10.5162 11.6991 | −7.988 | 0.0062 |
| Our DFT code | r2scan+rvv10 (spin) | 500 | Hg4Ni4Mn8O24 | 11.013 | 25 | −123533.29154 | 10.3201 11.2167 | −8.089 | 0.0078 |
| Our DFT code | r2scan+rvv10 (spin) | 500 | Hg4Ni4Mn8O24 | 11.013 | 50 | −123533.29151 | 10.3254 11.2060 | −8.089 | 0.0077 |
| Our DFT code | r2scan+rvv10 (spin) | 500 | Hg4Ni4Mn8O24 | 11.077 | 50 | −123533.30769 | 10.2223 11.0949 | −8.478 | 0.0091 |
| Our DFT code | r2scan+rvv10 (spin) | 500 | Hg4Ni4Mn8O24 | 11.102 | 50 | −123533.30957 | 10.1821 11.0545 | −8.646 | 0.0097 |
| Our DFT code | r2scan+rvv10 (spin) | 500 | Hg4Ni4Mn8O24 | 11.323 | 50 | −123531.22847 | 9.9878 10.7348 | −5.354 | 0.0041 |
| Our DFT code | r2scan+rvv10 (spin) | 500 | Hg4Ni4Mn8O24 | 11.406 | 50 | −123531.25510 | 9.8714 10.6105 | −5.732 | 0.0126 |
| Our DFT code | r2scan+rvv10 (spin) | 500 | Hg4Ni4Mn8O24 | 11.443 | 50 | −123531.25951 | 9.8207 10.5572 | −5.818 | 0.0048 |
| Our DFT code | r2scan+rvv10 (spin) | 500 | Hg4Ni4Mn8O24 | 10.985 | 25 | −123534.56034 | 10.3431 11.3805 | −8.813 | 0.0083 |
| Our DFT code | r2scan+rvv10 (spin) | 500 | Hg4Ni4Mn8O24 | 11.214 | 50 | −123532.16247 | 10.0454 10.8305 | −7.006 | 0.0100 |
| Our DFT code | r2scan+rvv10 (spin) | 500 | Hg4Ni4Mn8O24 | 11.263 | 50 | −123532.17250 | 9.9728 10.7560 | −7.173 | 0.0094 |
| Our DFT code | r2scan+rvv10 (spin) | 500 | Hg4Ni4Mn8O24 | 11.276 | 50 | −123532.17314 | 9.9528 10.7377 | −7.180 | 0.0080 |
| Our DFT code | r2scan+rvv10 (spin) | 500 | Hg4Ni4Mn8O24 | 10.926 | 25 | −123535.17877 | 10.4297 11.5402 | −8.485 | 0.0074 |
